# Tests for magnetic moments: Fe3Si4Se12F

The nominal charges in Fe3Si4Se12F are Fe +3, Si +4, Se -2 and F -1.

Our DFT code, spin-polarised r²SCAN+U with U in eV of Fe 4.57, polymorph F3 (state F3-1), seeded moments: free atoms (some lines and columns)
Crystal: 20 atoms, lattice volume = 487.778 Å³
Starting moments: Σ|m| = 15 μB on 3 of 20 sites
SCF iter   1: F=-81151.051873 eV  dr2=1.58e3  M=1.721 μB ∫|m|=3.005 μB
SCF iter   2: F=-82498.431332 eV  dr2=9.62e1  M=14.533 μB ∫|m|=14.693 μB
SCF iter  13: F=-82536.385240 eV  dr2=3.19e1  M=12.000 μB ∫|m|=12.520 μB
SCF iter  25: F=-82563.071294 eV  dr2=9.26e-7  M=9.839 μB ∫|m|=11.035 μB
SCF converged after 25 iterations
Magnetization: 9.8391 μB (136.4195 up, 126.5805 down)
Absolute magnetization: 11.0631 μB (∫|ρ↑−ρ↓|, with the PAW one-centre terms)
E sigma→0 (E₀):  -82563.068851 eV

Our DFT code, spin-polarised r²SCAN+U with U in eV of Fe 4.57, polymorph F3 (state F3-1), seeded moments: nominal charges (some lines and columns)
Crystal: 20 atoms, lattice volume = 487.778 Å³
Starting moments: Σ|m| = 14.25 μB on 3 of 20 sites
SCF iter   1: dr2=1.57e3  M=1.794 μB ∫|m|=3.004 μB
SCF iter   2: dr2=1.02e2  M=15.000 μB ∫|m|=15.024 μB
SCF iter  10: F=-82076.923500 eV  dr2=5.48e2  M=3.577 μB ∫|m|=5.578 μB
SCF iter  19: F=-82564.064032 eV  dr2=1.96e-7  M=11.400 μB ∫|m|=12.260 μB
SCF converged after 19 iterations
Magnetization: 11.4003 μB (137.2002 up, 125.7998 down)
Absolute magnetization: 12.2479 μB (∫|ρ↑−ρ↓|, with the PAW one-centre terms)
E sigma→0 (E₀):  -82564.061866 eV

Our DFT code, spin-polarised r²SCAN+U with U in eV of Fe 4.57, polymorph F3 (state F3-1), seeded moments: last state (some lines and columns)
Crystal: 20 atoms, lattice volume = 487.778 Å³
Starting moments: Σ|m| = 10.71 μB on 3 of 20 sites
SCF iter   1: dr2=1.70e3  M=0.758 μB ∫|m|=1.880 μB
SCF iter   2: dr2=1.00e2  M=11.500 μB ∫|m|=12.007 μB
SCF iter  13: F=-82563.988693 eV  dr2=1.04e-1  M=11.307 μB ∫|m|=12.185 μB
SCF iter  25: F=-82564.052169 eV  dr2=7.94e-6  M=11.409 μB ∫|m|=12.314 μB
SCF converged after 25 iterations
Magnetization: 11.4088 μB (137.2044 up, 125.7956 down)
Absolute magnetization: 12.2991 μB (∫|ρ↑−ρ↓|, with the PAW one-centre terms)
E sigma→0 (E₀):  -82564.050122 eV

Our DFT code, spin-polarised r²SCAN+U with U in eV of Fe 4.48, polymorph S18, seeded moments: free atoms (some lines and columns)
Crystal: 40 atoms, lattice volume = 984.890 Å³
Starting moments: Σ|m| = 30.56 μB on 10 of 40 sites
SCF iter   1: F=-162625.280900 eV  dr2=2.81e3  M=4.981 μB ∫|m|=6.951 μB
SCF iter   2: F=-165014.971467 eV  dr2=1.66e2  M=27.086 μB ∫|m|=27.733 μB
SCF iter  26: F=-165129.193639 eV  dr2=2.63e-4  M=23.000 μB ∫|m|=24.878 μB
SCF iter  50: F=-165129.218724 eV  dr2=4.56e-6  M=23.000 μB ∫|m|=24.909 μB
SCF converged after 50 iterations
Magnetization: 23.0000 μB (274.5000 up, 251.5000 down)
Absolute magnetization: 24.8610 μB (∫|ρ↑−ρ↓|, with the PAW one-centre terms)
E sigma→0 (E₀):  -165129.217920 eV

Our DFT code, spin-polarised r²SCAN+U with U in eV of Fe 4.48, polymorph S18, seeded moments: nominal charges (some lines and columns)
Crystal: 40 atoms, lattice volume = 984.890 Å³
Starting moments: Σ|m| = 29.06 μB on 10 of 40 sites
SCF iter   1: dr2=2.79e3  M=5.168 μB ∫|m|=7.037 μB
SCF iter   2: dr2=1.87e2  M=29.757 μB ∫|m|=29.822 μB
SCF iter  23: F=-165128.695149 eV  dr2=4.71e-4  M=25.000 μB ∫|m|=25.824 μB
SCF iter  44: F=-165128.717749 eV  dr2=3.42e-6  M=25.000 μB ∫|m|=25.825 μB
SCF converged after 44 iterations
Magnetization: 25.0000 μB (275.5000 up, 250.5000 down)
Absolute magnetization: 25.7602 μB (∫|ρ↑−ρ↓|, with the PAW one-centre terms)
E sigma→0 (E₀):  -165128.717748 eV

Our DFT code, spin-polarised r²SCAN+U with U in eV of Fe 4.48, polymorph S18, seeded moments: last state (some lines and columns)
Crystal: 40 atoms, lattice volume = 984.890 Å³
Starting moments: Σ|m| = 21.72 μB on 8 of 40 sites
SCF iter   1: dr2=3.03e3  M=2.700 μB ∫|m|=4.331 μB
SCF iter   2: dr2=1.94e2  M=23.490 μB ∫|m|=24.667 μB
SCF iter  12: F=-165128.959434 eV  dr2=5.48e-1  M=22.858 μB ∫|m|=24.562 μB
SCF iter  23: F=-165129.219492 eV  dr2=2.51e-5  M=23.000 μB ∫|m|=24.925 μB
SCF converged after 23 iterations
Magnetization: 23.0000 μB (274.5000 up, 251.5000 down)
Absolute magnetization: 24.8763 μB (∫|ρ↑−ρ↓|, with the PAW one-centre terms)
E sigma→0 (E₀):  -165129.218714 eV

Our DFT code, spin-polarised r²SCAN+U with U in eV of Fe 4.71, polymorph S2, seeded moments: free atoms (some lines and columns)
Crystal: 40 atoms, lattice volume = 952.119 Å³
Starting moments: Σ|m| = 30.45 μB on 10 of 40 sites
SCF iter   1: F=-146626.626927 eV  dr2=1.93e4  M=4.119 μB ∫|m|=5.922 μB
SCF iter   2: F=-160757.166247 eV  dr2=4.55e3  M=16.637 μB ∫|m|=20.733 μB
SCF iter  10: F=-165126.331470 eV  dr2=1.08e0  M=22.467 μB ∫|m|=25.489 μB
SCF iter  19: F=-165128.078451 eV  dr2=2.88e-6  M=22.498 μB ∫|m|=24.335 μB
SCF converged after 19 iterations
Magnetization: 22.4981 μB (274.2490 up, 251.7510 down)
Absolute magnetization: 24.3303 μB (∫|ρ↑−ρ↓|, with the PAW one-centre terms)
E sigma→0 (E₀):  -165128.075802 eV

Our DFT code, spin-polarised r²SCAN+U with U in eV of Fe 4.71, polymorph S2, seeded moments: nominal charges (some lines and columns)
Crystal: 40 atoms, lattice volume = 952.119 Å³
Starting moments: Σ|m| = 28.95 μB on 10 of 40 sites
SCF iter   1: dr2=1.93e4  M=4.127 μB ∫|m|=5.860 μB
SCF iter   2: dr2=1.24e4  M=11.453 μB ∫|m|=13.321 μB
SCF iter  38: F=-165127.160738 eV  dr2=4.29e-1  M=22.070 μB ∫|m|=24.264 μB
SCF iter  75: F=-165127.473607 eV  dr2=8.59e-6  M=22.027 μB ∫|m|=24.331 μB
SCF converged after 75 iterations
Magnetization: 22.0270 μB (274.0135 up, 251.9865 down)
Absolute magnetization: 24.3270 μB (∫|ρ↑−ρ↓|, with the PAW one-centre terms)
E sigma→0 (E₀):  -165127.472183 eV

Our DFT code, spin-polarised r²SCAN+U with U in eV of Fe 4.71, polymorph S2, seeded moments: last state (some lines and columns)
Crystal: 40 atoms, lattice volume = 952.119 Å³
Starting moments: Σ|m| = 21.46 μB on 6 of 40 sites
SCF iter   1: dr2=1.93e4  M=2.394 μB ∫|m|=3.670 μB
SCF iter   2: dr2=1.06e5  M=0.112 μB ∫|m|=0.705 μB
SCF iter  13: F=-165126.711133 eV  dr2=1.65e0  M=22.001 μB ∫|m|=24.189 μB
SCF iter  25: F=-165128.041986 eV  dr2=3.38e-5  M=22.035 μB ∫|m|=24.385 μB
SCF converged after 25 iterations
Magnetization: 22.0354 μB (274.0177 up, 251.9823 down)
Absolute magnetization: 24.3773 μB (∫|ρ↑−ρ↓|, with the PAW one-centre terms)
E sigma→0 (E₀):  -165128.039434 eV

Our DFT code, spin-polarised r²SCAN+U with U in eV of Fe 4.8, polymorph S21, seeded moments: free atoms (some lines and columns)
Crystal: 20 atoms, lattice volume = 480.782 Å³
Starting moments: Σ|m| = 15.23 μB on 5 of 20 sites
SCF iter   1: F=-73990.298466 eV  dr2=8.93e3  M=3.736 μB ∫|m|=4.264 μB
SCF iter   2: F=-81663.050388 eV  dr2=9.59e2  M=12.196 μB ∫|m|=12.849 μB
SCF iter  12: F=-82563.383303 eV  dr2=3.53e-1  M=9.572 μB ∫|m|=12.228 μB
SCF iter  22: F=-82563.796857 eV  dr2=3.89e-7  M=9.760 μB ∫|m|=12.287 μB
SCF converged after 22 iterations
Magnetization: 9.7599 μB (136.3799 up, 126.6201 down)
Absolute magnetization: 12.2354 μB (∫|ρ↑−ρ↓|, with the PAW one-centre terms)
E sigma→0 (E₀):  -82563.795934 eV

Our DFT code, spin-polarised r²SCAN+U with U in eV of Fe 4.8, polymorph S21, seeded moments: nominal charges (some lines and columns)
Crystal: 20 atoms, lattice volume = 480.782 Å³
Starting moments: Σ|m| = 14.48 μB on 5 of 20 sites
SCF iter   1: dr2=8.93e3  M=3.864 μB ∫|m|=4.385 μB
SCF iter   2: dr2=4.90e4  M=3.703 μB ∫|m|=4.464 μB
SCF iter   9: dr2=1.84e0  M=13.570 μB ∫|m|=13.730 μB
SCF iter  17: F=-82563.668155 eV  dr2=6.86e-7  M=11.246 μB ∫|m|=12.538 μB
SCF converged after 17 iterations
Magnetization: 11.2462 μB (137.1231 up, 125.8769 down)
Absolute magnetization: 12.5219 μB (∫|ρ↑−ρ↓|, with the PAW one-centre terms)
E sigma→0 (E₀):  -82563.667984 eV

Our DFT code, spin-polarised r²SCAN+U with U in eV of Fe 4.8, polymorph S21, seeded moments: last state (some lines and columns)
Crystal: 20 atoms, lattice volume = 480.782 Å³
Starting moments: Σ|m| = 10.82 μB on 6 of 20 sites
SCF iter   1: dr2=8.87e3  M=2.011 μB ∫|m|=2.558 μB
SCF iter   2: dr2=2.55e3  M=8.992 μB ∫|m|=9.989 μB
SCF iter  12: F=-82563.220096 eV  dr2=6.98e-1  M=9.708 μB ∫|m|=12.246 μB
SCF iter  23: F=-82563.738191 eV  dr2=1.87e-5  M=9.749 μB ∫|m|=12.317 μB
SCF converged after 23 iterations
Magnetization: 9.7489 μB (136.3745 up, 126.6255 down)
Absolute magnetization: 12.2633 μB (∫|ρ↑−ρ↓|, with the PAW one-centre terms)
E sigma→0 (E₀):  -82563.735641 eV

Our DFT code, spin-polarised r²SCAN+U with U in eV of Fe 4.7, polymorph S24, seeded moments: free atoms (some lines and columns)
Crystal: 60 atoms, lattice volume = 1427.369 Å³
Starting moments: Σ|m| = 45.48 μB on 13 of 60 sites
SCF iter   1: F=-213463.177760 eV  dr2=3.55e4  M=5.981 μB ∫|m|=7.003 μB
SCF iter   2: F=-235792.481919 eV  dr2=1.23e4  M=15.685 μB ∫|m|=20.831 μB
SCF iter   9: F=-247690.881762 eV  dr2=1.40e-1  M=33.007 μB ∫|m|=36.227 μB
SCF iter  16: F=-247691.298384 eV  dr2=2.03e-6  M=33.022 μB ∫|m|=36.436 μB
SCF converged after 16 iterations
Magnetization: 33.0217 μB (411.0108 up, 377.9892 down)
Absolute magnetization: 36.3962 μB (∫|ρ↑−ρ↓|, with the PAW one-centre terms)
E sigma→0 (E₀):  -247691.287151 eV

Our DFT code, spin-polarised r²SCAN+U with U in eV of Fe 4.7, polymorph S24, seeded moments: nominal charges (some lines and columns)
Crystal: 60 atoms, lattice volume = 1427.369 Å³
Starting moments: Σ|m| = 43.23 μB on 13 of 60 sites
SCF iter   1: dr2=3.55e4  M=5.741 μB ∫|m|=6.740 μB
SCF iter   2: dr2=1.05e4  M=25.417 μB ∫|m|=30.063 μB
SCF iter  12: F=-247676.865611 eV  dr2=1.64e1  M=39.100 μB ∫|m|=39.552 μB
SCF iter  23: F=-247690.696137 eV  dr2=2.34e-6  M=37.015 μB ∫|m|=38.008 μB
SCF converged after 23 iterations
Magnetization: 37.0150 μB (413.0075 up, 375.9925 down)
Absolute magnetization: 37.9385 μB (∫|ρ↑−ρ↓|, with the PAW one-centre terms)
E sigma→0 (E₀):  -247690.692794 eV

Our DFT code, spin-polarised r²SCAN+U with U in eV of Fe 4.7, polymorph S24, seeded moments: last state (some lines and columns)
Crystal: 60 atoms, lattice volume = 1427.369 Å³
Starting moments: Σ|m| = 32.63 μB on 17 of 60 sites
SCF iter   1: dr2=3.55e4  M=3.773 μB ∫|m|=4.843 μB
SCF iter   2: dr2=1.13e4  M=16.841 μB ∫|m|=21.314 μB
SCF iter   9: dr2=2.00e1  M=32.689 μB ∫|m|=36.267 μB
SCF iter  16: F=-247690.927725 eV  dr2=3.97e-7  M=33.003 μB ∫|m|=37.220 μB
SCF converged after 16 iterations
Magnetization: 33.0034 μB (411.0017 up, 377.9983 down)
Absolute magnetization: 37.1168 μB (∫|ρ↑−ρ↓|, with the PAW one-centre terms)
E sigma→0 (E₀):  -247690.918806 eV

Our DFT code, spin-polarised r²SCAN+U with U in eV of Fe 4.16, polymorph S28, seeded moments: free atoms (some lines and columns)
Crystal: 40 atoms, lattice volume = 981.672 Å³
Starting moments: Σ|m| = 30.38 μB on 9 of 40 sites
SCF iter   1: F=-163275.196297 eV  dr2=2.12e3  M=6.870 μB ∫|m|=8.602 μB
SCF iter   2: F=-164525.272252 eV  dr2=6.65e2  M=18.278 μB ∫|m|=19.643 μB
SCF iter  23: F=-165132.076352 eV  dr2=3.26e-2  M=22.903 μB ∫|m|=24.148 μB
SCF iter  45: F=-165132.111126 eV  dr2=8.04e-6  M=22.897 μB ∫|m|=24.180 μB
SCF converged after 45 iterations
Magnetization: 22.8974 μB (274.4487 up, 251.5513 down)
Absolute magnetization: 24.1579 μB (∫|ρ↑−ρ↓|, with the PAW one-centre terms)
E sigma→0 (E₀):  -165132.107684 eV

Our DFT code, spin-polarised r²SCAN+U with U in eV of Fe 4.16, polymorph S28, seeded moments: nominal charges (some lines and columns)
Crystal: 40 atoms, lattice volume = 981.672 Å³
Starting moments: Σ|m| = 28.88 μB on 9 of 40 sites
SCF iter   1: dr2=2.09e3  M=7.175 μB ∫|m|=8.755 μB
SCF iter   2: dr2=4.99e2  M=21.366 μB ∫|m|=22.970 μB
SCF iter  35: F=-165132.105860 eV  dr2=2.90e-4  M=22.897 μB ∫|m|=24.176 μB
SCF iter  68: F=-165132.114147 eV  dr2=6.20e-6  M=22.902 μB ∫|m|=24.168 μB
SCF converged after 68 iterations
Magnetization: 22.9024 μB (274.4512 up, 251.5488 down)
Absolute magnetization: 24.1468 μB (∫|ρ↑−ρ↓|, with the PAW one-centre terms)
E sigma→0 (E₀):  -165132.110792 eV

Our DFT code, spin-polarised r²SCAN+U with U in eV of Fe 4.16, polymorph S28, seeded moments: last state (some lines and columns)
Crystal: 40 atoms, lattice volume = 981.672 Å³
Starting moments: Σ|m| = 21.71 μB on 6 of 40 sites
SCF iter   1: dr2=2.35e3  M=4.363 μB ∫|m|=5.711 μB
SCF iter   2: dr2=1.80e2  M=23.045 μB ∫|m|=24.321 μB
SCF iter  12: F=-165132.006379 eV  dr2=2.14e-1  M=22.992 μB ∫|m|=24.157 μB
SCF iter  23: F=-165132.114446 eV  dr2=3.76e-5  M=22.907 μB ∫|m|=24.165 μB
SCF converged after 23 iterations
Magnetization: 22.9071 μB (274.4536 up, 251.5464 down)
Absolute magnetization: 24.1433 μB (∫|ρ↑−ρ↓|, with the PAW one-centre terms)
E sigma→0 (E₀):  -165132.111167 eV

Our DFT code, spin-polarised r²SCAN+U with U in eV of Fe 4.66, polymorph S3, seeded moments: free atoms (some lines and columns)
Crystal: 20 atoms, lattice volume = 476.536 Å³
Starting moments: Σ|m| = 15.23 μB on 5 of 20 sites
SCF iter   1: F=-72639.981341 eV  dr2=1.04e4  M=1.906 μB ∫|m|=2.412 μB
SCF iter   2: F=-80615.761901 eV  dr2=2.04e3  M=8.633 μB ∫|m|=10.275 μB
SCF iter  12: F=-82561.497672 eV  dr2=2.27e0  M=11.226 μB ∫|m|=12.442 μB
SCF iter  22: F=-82564.104969 eV  dr2=1.07e-6  M=11.250 μB ∫|m|=12.179 μB
SCF converged after 22 iterations
Magnetization: 11.2501 μB (137.1251 up, 125.8749 down)
Absolute magnetization: 12.1753 μB (∫|ρ↑−ρ↓|, with the PAW one-centre terms)
E sigma→0 (E₀):  -82564.102605 eV

Our DFT code, spin-polarised r²SCAN+U with U in eV of Fe 4.66, polymorph S3, seeded moments: nominal charges (some lines and columns)
Crystal: 20 atoms, lattice volume = 476.536 Å³
Starting moments: Σ|m| = 14.48 μB on 5 of 20 sites
SCF iter   1: dr2=1.04e4  M=1.839 μB ∫|m|=2.311 μB
SCF iter   2: dr2=1.83e4  M=5.017 μB ∫|m|=5.596 μB
SCF iter  35: F=-82564.085665 eV  dr2=3.61e-4  M=11.039 μB ∫|m|=12.190 μB
SCF iter  69: F=-82564.085244 eV  dr2=4.68e-6  M=11.032 μB ∫|m|=12.201 μB
SCF converged after 69 iterations
Magnetization: 11.0316 μB (137.0158 up, 125.9842 down)
Absolute magnetization: 12.1970 μB (∫|ρ↑−ρ↓|, with the PAW one-centre terms)
E sigma→0 (E₀):  -82564.082821 eV

Our DFT code, spin-polarised r²SCAN+U with U in eV of Fe 4.66, polymorph S3, seeded moments: last state (some lines and columns)
Crystal: 20 atoms, lattice volume = 476.536 Å³
Starting moments: Σ|m| = 10.7 μB on 3 of 20 sites
SCF iter   1: dr2=1.04e4  M=1.217 μB ∫|m|=1.659 μB
SCF iter   2: dr2=1.82e3  M=9.272 μB ∫|m|=10.374 μB
SCF iter  15: F=-82564.062074 eV  dr2=4.34e-2  M=11.277 μB ∫|m|=12.295 μB
SCF iter  29: F=-82564.099439 eV  dr2=7.67e-6  M=11.033 μB ∫|m|=12.215 μB
SCF converged after 29 iterations
Magnetization: 11.0332 μB (137.0166 up, 125.9834 down)
Absolute magnetization: 12.2102 μB (∫|ρ↑−ρ↓|, with the PAW one-centre terms)
E sigma→0 (E₀):  -82564.097094 eV

Our DFT code, spin-polarised r²SCAN+U with U in eV of Fe 4.96, polymorph S4, seeded moments: free atoms (some lines and columns)
Crystal: 20 atoms, lattice volume = 477.970 Å³
Starting moments: Σ|m| = 15.12 μB on 4 of 20 sites
SCF iter   1: F=-74095.220818 eV  dr2=8.81e3  M=4.589 μB ∫|m|=5.394 μB
SCF iter   2: F=-80198.115430 eV  dr2=2.46e3  M=7.687 μB ∫|m|=9.799 μB
SCF iter  25: F=-82563.525574 eV  dr2=2.30e-3  M=11.000 μB ∫|m|=12.811 μB
SCF iter  49: F=-82563.527654 eV  dr2=4.63e-6  M=11.001 μB ∫|m|=12.803 μB
SCF converged after 49 iterations
Magnetization: 11.0009 μB (137.0005 up, 125.9995 down)
Absolute magnetization: 12.7588 μB (∫|ρ↑−ρ↓|, with the PAW one-centre terms)
E sigma→0 (E₀):  -82563.523282 eV

Our DFT code, spin-polarised r²SCAN+U with U in eV of Fe 4.96, polymorph S4, seeded moments: nominal charges (some lines and columns)
Crystal: 20 atoms, lattice volume = 477.970 Å³
Starting moments: Σ|m| = 14.37 μB on 4 of 20 sites
SCF iter   1: dr2=8.84e3  M=4.628 μB ∫|m|=5.521 μB
SCF iter   2: dr2=1.82e3  M=11.698 μB ∫|m|=12.811 μB
SCF iter  30: F=-82562.948630 eV  dr2=3.19e-2  M=12.582 μB ∫|m|=12.953 μB
SCF iter  58: F=-82562.998922 eV  dr2=6.97e-6  M=12.385 μB ∫|m|=12.856 μB
SCF converged after 58 iterations
Magnetization: 12.3854 μB (137.6927 up, 125.3073 down)
Absolute magnetization: 12.8188 μB (∫|ρ↑−ρ↓|, with the PAW one-centre terms)
E sigma→0 (E₀):  -82562.992410 eV

Our DFT code, spin-polarised r²SCAN+U with U in eV of Fe 4.96, polymorph S4, seeded moments: last state (some lines and columns)
Crystal: 20 atoms, lattice volume = 477.970 Å³
Starting moments: Σ|m| = 10.79 μB on 6 of 20 sites
SCF iter   1: dr2=8.70e3  M=2.078 μB ∫|m|=2.771 μB
SCF iter   2: dr2=1.32e3  M=10.135 μB ∫|m|=11.313 μB
SCF iter  16: F=-82563.791991 eV  dr2=1.06e-1  M=9.599 μB ∫|m|=12.088 μB
SCF iter  31: F=-82563.880913 eV  dr2=1.21e-5  M=9.700 μB ∫|m|=12.211 μB
SCF converged after 31 iterations
Magnetization: 9.6998 μB (136.3499 up, 126.6501 down)
Absolute magnetization: 12.1604 μB (∫|ρ↑−ρ↓|, with the PAW one-centre terms)
E sigma→0 (E₀):  -82563.876713 eV

Our DFT code, spin-polarised r²SCAN+U with U in eV of Fe 4.31, polymorph S40, seeded moments: free atoms (some lines and columns)
Crystal: 40 atoms, lattice volume = 976.117 Å³
Starting moments: Σ|m| = 30.34 μB on 8 of 40 sites
SCF iter   1: F=-162054.328227 eV  dr2=3.43e3  M=1.432 μB ∫|m|=5.085 μB
SCF iter   2: F=-164976.535988 eV  dr2=2.19e2  M=28.010 μB ∫|m|=28.602 μB
SCF iter  19: F=-165128.714476 eV  dr2=1.70e-3  M=24.000 μB ∫|m|=25.339 μB
SCF iter  37: F=-165128.758315 eV  dr2=4.31e-6  M=24.000 μB ∫|m|=25.425 μB
SCF converged after 37 iterations
Magnetization: 24.0000 μB (275.0000 up, 251.0000 down)
Absolute magnetization: 25.3579 μB (∫|ρ↑−ρ↓|, with the PAW one-centre terms)
E sigma→0 (E₀):  -165128.753418 eV

Our DFT code, spin-polarised r²SCAN+U with U in eV of Fe 4.31, polymorph S40, seeded moments: nominal charges (some lines and columns)
Crystal: 40 atoms, lattice volume = 976.117 Å³
Starting moments: Σ|m| = 28.84 μB on 8 of 40 sites
SCF iter   1: dr2=3.43e3  M=1.443 μB ∫|m|=4.953 μB
SCF iter   2: dr2=2.47e2  M=29.005 μB ∫|m|=29.499 μB
SCF iter  25: F=-165128.602728 eV  dr2=1.70e-1  M=23.048 μB ∫|m|=24.748 μB
SCF iter  49: F=-165128.717601 eV  dr2=9.01e-6  M=23.800 μB ∫|m|=25.134 μB
SCF converged after 49 iterations
Magnetization: 23.8004 μB (274.9002 up, 251.0998 down)
Absolute magnetization: 25.0745 μB (∫|ρ↑−ρ↓|, with the PAW one-centre terms)
E sigma→0 (E₀):  -165128.710418 eV

Our DFT code, spin-polarised r²SCAN+U with U in eV of Fe 4.31, polymorph S40, seeded moments: last state (some lines and columns)
Crystal: 40 atoms, lattice volume = 976.117 Å³
Starting moments: Σ|m| = 22.74 μB on 12 of 40 sites
SCF iter   1: dr2=3.51e3  M=0.714 μB ∫|m|=3.356 μB
SCF iter   2: dr2=1.94e2  M=24.000 μB ∫|m|=24.666 μB
SCF iter  12: F=-165128.613454 eV  dr2=2.63e-1  M=24.641 μB ∫|m|=25.273 μB
SCF iter  23: F=-165128.756958 eV  dr2=2.60e-5  M=24.782 μB ∫|m|=25.430 μB
SCF converged after 23 iterations
Magnetization: 24.7815 μB (275.3908 up, 250.6092 down)
Absolute magnetization: 25.3640 μB (∫|ρ↑−ρ↓|, with the PAW one-centre terms)
E sigma→0 (E₀):  -165128.751264 eV

Our DFT code, spin-polarised r²SCAN+U with U in eV of Fe 4.64, polymorph S76, seeded moments: free atoms (some lines and columns)
Crystal: 40 atoms, lattice volume = 979.609 Å³
Starting moments: Σ|m| = 30.96 μB on 12 of 40 sites
SCF iter   1: F=-145597.397830 eV  dr2=2.04e4  M=3.317 μB ∫|m|=4.480 μB
SCF iter   2: F=-149035.377235 eV  dr2=1.66e4  M=5.534 μB ∫|m|=7.617 μB
SCF iter  32: F=-165127.232479 eV  dr2=4.67e-1  M=21.268 μB ∫|m|=25.102 μB
SCF iter  62: F=-165127.656369 eV  dr2=1.75e-5  M=21.242 μB ∫|m|=24.956 μB
SCF converged after 62 iterations
Magnetization: 21.2421 μB (273.6211 up, 252.3789 down)
Absolute magnetization: 24.8903 μB (∫|ρ↑−ρ↓|, with the PAW one-centre terms)
E sigma→0 (E₀):  -165127.649534 eV

Our DFT code, spin-polarised r²SCAN+U with U in eV of Fe 4.64, polymorph S76, seeded moments: nominal charges (some lines and columns)
Crystal: 40 atoms, lattice volume = 979.609 Å³
Starting moments: Σ|m| = 29.46 μB on 12 of 40 sites
SCF iter   1: dr2=2.03e4  M=3.502 μB ∫|m|=4.630 μB
SCF iter   2: dr2=5.88e3  M=18.954 μB ∫|m|=22.939 μB
SCF iter  13: F=-165107.605579 eV  dr2=2.18e1  M=25.979 μB ∫|m|=26.707 μB
SCF iter  24: F=-165126.943272 eV  dr2=1.26e-6  M=24.950 μB ∫|m|=25.993 μB
SCF converged after 24 iterations
Magnetization: 24.9500 μB (275.4750 up, 250.5250 down)
Absolute magnetization: 25.9300 μB (∫|ρ↑−ρ↓|, with the PAW one-centre terms)
E sigma→0 (E₀):  -165126.938565 eV

Our DFT code, spin-polarised r²SCAN+U with U in eV of Fe 4.64, polymorph S76, seeded moments: last state (some lines and columns)
Crystal: 40 atoms, lattice volume = 979.609 Å³
Starting moments: Σ|m| = 21.86 μB on 10 of 40 sites
SCF iter   1: dr2=2.05e4  M=2.335 μB ∫|m|=3.159 μB
SCF iter   2: dr2=6.64e3  M=13.153 μB ∫|m|=16.711 μB
SCF iter  22: F=-165127.019431 eV  dr2=8.33e-1  M=21.059 μB ∫|m|=24.886 μB
SCF iter  43: F=-165127.660128 eV  dr2=2.05e-5  M=21.482 μB ∫|m|=24.940 μB
SCF converged after 43 iterations
Magnetization: 21.4822 μB (273.7411 up, 252.2589 down)
Absolute magnetization: 24.8730 μB (∫|ρ↑−ρ↓|, with the PAW one-centre terms)
E sigma→0 (E₀):  -165127.652855 eV
